# Charges and bonding: Li4Fe2SnBr14, polymorph F2

The nominal charges in Li4Fe2SnBr14 are Li +1, Fe +3, Sn +4 and Br -1.

Charges and bonding of Li4Fe2SnBr14 in polymorph F2
Structure: F2-1 (P-1), 42 atoms, standing for 100% of the weight at 300 K
That share includes any other orderings that were assigned to it
Spins: collinear, with opposed sublattices, the lowest order found in this cell; U − J: Fe 2.2 eV, as calculated in VASP for this composition, chosen within the range tried to match HSE06's moment
Method: Bader basins of the density in r²SCAN+U with rVV10, by critic2

Bader charges (e) and basin volumes (Å³), as each element's mean (± is the change with lighter settings and to HSE06, and at least 0.01)
Li: +0.91 ± 0.01, nominal charge +1, volume 3.8
Fe: +1.49 ± 0.01, nominal charge +3, volume 10.4
Sn: +1.78 ± 0.01, nominal charge +4, volume 14.5
Br: -0.60 ± 0.01, nominal charge -1, volume 35.1, sites from -0.62 to -0.58
Nominal charges are assumed with the formula, for every polymorph alike, and need not be this structure's oxidation states

Hirshfeld charges (e), as each element's mean
Li +0.08, Fe +0.36, Sn +0.45, Br -0.11

Least density on the line between neighbours (e/Å³), as a mean, with their mean distance
Sn–Br: 0.42 at 2.62 Å
Fe–Br: 0.37 at 2.56 Å
Li–Br: 0.07 at 2.70 Å

Range of the smooth density's electrostatic energy at the nuclei, among each element's sites (eV; not core levels: no exchange, correlation or one-centre terms)
Li 0.16, Fe 0.01, Sn 0.00, Br 0.39

Moments of 0.1 μB or more, in spheres (radii Fe 1.11 Å, Br 1.11 Å; the spin outside is missed, so projected moments can be larger)
Fe +4.02, -4.02, +4.02, -4.02; Br +0.16, +0.13, -0.16, -0.13, +0.16, +0.13, +0.13, +0.16, -0.13, +0.13, -0.16, -0.16, -0.13, +0.16, -0.16, -0.13

Wall time and hardware
r²SCAN+rVV10+U, self-consistent (for the charges), in VASP at 600 eV, 42 atoms of F2-1 (P-1), 12 k-points, 195 bands: 742 s on 60 CPU cores (AMD EPYC)
r²SCAN+rVV10+U, ELF of converged orbitals (for the charges), in VASP at 600 eV, 42 atoms of F2-1 (P-1), 12 k-points, 195 bands: 14 s on 60 CPU cores (AMD EPYC)
r²SCAN+U, self-consistent (for the charges' error bars), in VASP at 500 eV, 42 atoms of F2-1 (P-1), 2 k-points, 195 bands: 417 s on 60 CPU cores (Intel(R) Xeon(R) Processor)
HSE06, self-consistent from converged r²SCAN+U orbitals (for the charges' error bars), in VASP at 500 eV, 42 atoms of F2-1 (P-1), 2 k-points, 180 bands: 458 s on 60 CPU cores (Intel(R) Xeon(R) Processor)
Bader basins in critic2, 42 atoms of F2-1 (P-1), grid 120×216×240: 11.7 s with 16 CPU threads (AMD EPYC)
Hirshfeld charges in critic2, 42 atoms of F2-1 (P-1), grid 120×216×240: 21.2 s with 16 CPU threads (AMD EPYC)
